# A search for the voltage window for S8: Fe2CN2O

Its self-consistent runs, the preliminary ones and those for corrections included. Energies and band edges depend on the cutoff and k-points, and different programs and functionals share no zero
| Program | Functional | Cutoff (eV) | Cell | Å³/atom | k-points | Energy (eV) | Pressure (GPa) | Largest force (eV/Å) |
| --- | --- | --- | --- | --- | --- | --- | --- | --- |
| VASP | r2scan+rvv10 (spin) | 500 | N4 | 22.291 | 15 | −36.05273 |  | 0.8849 |
| VASP | r2scan+rvv10 | 600 | N4 | 20.298 | 9 | −36.10098 | 0.019 | 0.0264 |
| VASP | r2scan+rvv10 | 600 | N4 | 20.020 | 9 | −36.10134 | 0.048 | 0.0305 |
| VASP | r2scan+rvv10 | 600 | N4 | 20.020 | 39 | −36.10165 | −0.016 | 0.0299 |
| VASP | r2scan+rvv10 (spin) | 500 | Fe1N1 | 9.249 | 16 | −24.28731 |  | 0.0000 |
| VASP | r2scan+rvv10 (spin) | 600 | Fe1N1 | 9.149 | 47 | −24.37479 | 0.122 | 0.0000 |
| VASP | r2scan+rvv10 (spin) | 600 | Fe1N1 | 9.149 | 47 | −24.37478 | 0.127 | 0.0000 |
| VASP | r2scan+rvv10 (spin) | 500 | Fe1N1 | 9.149 | 84 | −24.30149 |  | 0.0000 |
| VASP | r2scan+rvv10 | 500 | Fe1N1 | 9.149 | 84 | −24.30149 |  | 0.0000 |
| VASP | r2scan+rvv10 (spin) | 500 | Fe2N2 | 9.149 | 144 | −48.42836 |  | 0.0000 |
| VASP | r2scan+rvv10 | 500 | Fe1N1 | 9.149 | 104 | −24.29823 |  | 0.0000 |
| VASP | r2scan+rvv10 (spin) | 500 | Fe2N2 | 9.149 | 144 | −48.59631 |  | 0.0002 |
| VASP | r2scan+rvv10 (spin) | 500 | Fe4N4 | 9.149 | 89 | −97.19384 |  | 0.0000 |
| VASP | r2scan+rvv10 | 500 | Fe1N1 | 9.149 | 119 | −24.29937 |  | 0.0000 |
| VASP | r2scan+rvv10 (spin) | 500 | Fe4N4 | 9.149 | 98 | −97.19507 |  | 0.0007 |
| VASP | r2scan+rvv10 (spin) | 500 | Fe4N4 | 9.149 | 111 | −97.19343 |  | 0.0062 |
| VASP | r2scan+rvv10 | 500 | Fe1N1 | 9.149 | 145 | −24.29866 |  | 0.0000 |
| VASP | r2scan+rvv10 (spin) | 500 | Fe1N1 | 10.441 | 72 | −23.88337 |  | 0.0000 |
| VASP | r2scan+rvv10 (spin) | 500 | Fe2N2 | 10.441 | 100 | −49.00031 |  | 0.0000 |
| VASP | r2scan+rvv10 (spin) | 600 | Fe2N2 | 10.825 | 30 | −49.18834 | −0.010 | 0.0000 |
| VASP | r2scan+rvv10 (spin) | 600 | Fe2N2 | 10.807 | 30 | −49.18868 | 0.009 | 0.0000 |
| VASP | r2scan+rvv10 (spin) | 600 | Fe2N2 | 10.807 | 245 | −49.18965 | 0.109 | 0.0000 |
| VASP | r2scan+rvv10 | 600 | Fe1N1 | 9.149 | 195 | −24.37834 | 0.110 | 0.0000 |
| VASP | r2scan+rvv10 (spin) | 500 | Fe1N1 | 10.808 | 72 | −23.89356 |  | 0.0000 |
| VASP | r2scan+rvv10 (spin) | 500 | Fe2N2 | 10.808 | 100 | −49.03293 |  | 0.0000 |
| VASP | r2scan+rvv10 (spin) | 500 | Fe2N2 | 10.808 | 98 | −48.71783 |  | 1.1766 |
| VASP | r2scan+rvv10 (spin) | 600 | Fe2N2 | 10.903 | 28 | −49.03655 | −0.090 | 0.0397 |
| VASP | r2scan+rvv10 (spin) | 600 | Fe2N2 | 10.903 | 58 | −49.03649 | −0.085 | 0.0393 |
| VASP | r2scan+rvv10 (spin) | 500 | Fe6O8 | 10.751 | 4 | −159.30043 |  | 0.0158 |
| VASP | r2scan+rvv10 (spin) | 600 | Fe6O8 | 10.684 | 8 | −159.68650 | 0.069 | 0.0109 |
| VASP | r2scan+rvv10 | 500 | Fe6O8 | 10.684 | 10 | −150.12414 |  | 0.5144 |
| VASP | r2scan+rvv10 (spin) | 500 | Fe6O8 | 10.684 | 10 | −159.29487 |  | 0.0166 |
| VASP | r2scan+rvv10 (spin) | 500 | Fe6O8 | 10.684 | 18 | −159.90878 |  | 0.4779 |
| VASP | r2scan+rvv10 (spin) | 500 | Fe6O8 | 10.684 | 10 | −160.63191 |  | 0.5366 |
| VASP | r2scan+rvv10 (spin) | 600 | Fe6O8 | 10.342 | 8 | −161.18674 | −0.220 | 0.0021 |
| VASP | r2scan+rvv10 (spin) | 600 | Fe6O8 | 10.342 | 20 | −161.19272 | −0.548 | 0.0293 |
| VASP | r2scan+rvv10 (spin) | 500 | Li4C2O6 | 9.665 | 15 | −95.10647 |  | 0.1235 |
| VASP | r2scan+rvv10 | 600 | Li4C2O6 | 9.506 | 9 | −95.16043 | −0.010 | 0.0059 |
| VASP | r2scan+rvv10 | 600 | Li4C2O6 | 9.506 | 55 | −95.15992 | −0.152 | 0.0058 |
| VASP | r2scan+rvv10 (spin) | 500 | Li1Fe5O8 | 10.439 | 4 | −149.49563 |  | 0.3855 |
| VASP | r2scan+rvv10 (spin) | 600 | Li1Fe5O8 | 10.572 | 4 | −149.85926 | 0.127 | 0.0153 |
| VASP | r2scan+rvv10 (spin) | 600 | Li1Fe5O8 | 10.572 | 11 | −149.86007 | −0.018 | 0.0157 |
| VASP | r2scan+rvv10 | 500 | Li1Fe5O8 | 10.572 | 8 | −142.11431 |  | 1.9791 |
| VASP | r2scan+rvv10 (spin) | 500 | Li1Fe5O8 | 10.572 | 8 | −149.52802 |  | 0.0390 |
| VASP | r2scan+rvv10 (spin) | 500 | Li1Fe5O8 | 10.572 | 8 | −150.46223 |  | 0.5042 |
| VASP | r2scan+rvv10 (spin) | 500 | Li1Fe5O8 | 10.572 | 18 | −150.11184 |  | 0.4142 |
| VASP | r2scan+rvv10 (spin) | 500 | Li2Fe10O16 | 10.572 | 10 | −300.45430 |  | 0.4081 |
| VASP | r2scan+rvv10 (spin) | 500 | Li2Fe10O16 | 10.572 | 10 | −299.85089 |  | 0.3364 |
| VASP | r2scan+rvv10 (spin) | 600 | Li1Fe5O8 | 10.345 | 4 | −150.83751 | 0.008 | 0.0048 |
| VASP | r2scan+rvv10 (spin) | 600 | Li1Fe5O8 | 10.345 | 10 | −150.84390 | −0.033 | 0.0048 |
| VASP | r2scan+rvv10 (spin) | 500 | Fe4O6 | 10.229 | 13 | −111.10627 |  | 0.0813 |
| VASP | r2scan+rvv10 (spin) | 600 | Fe4O6 | 10.246 | 13 | −111.38241 | 0.034 | 0.0098 |
| VASP | r2scan+rvv10 (spin) | 600 | Fe4O6 | 10.246 | 32 | −111.38109 | 0.055 | 0.0086 |
| VASP | r2scan+rvv10 | 500 | Fe4O6 | 10.246 | 16 | −105.29648 |  | 0.7255 |
| VASP | r2scan+rvv10 (spin) | 500 | Fe4O6 | 10.246 | 16 | −111.11300 |  | 0.0346 |
| VASP | r2scan+rvv10 (spin) | 500 | Fe4O6 | 10.246 | 16 | −112.62834 |  | 0.1561 |
| VASP | r2scan+rvv10 (spin) | 500 | Fe4O6 | 10.246 | 16 | −112.04522 |  | 0.2170 |
| VASP | r2scan+rvv10 (spin) | 500 | Fe4O6 | 10.246 | 16 | −111.85768 |  | 0.4342 |
| VASP | r2scan+rvv10 (spin) | 500 | Fe8O12 | 10.246 | 20 | −223.94568 |  | 0.2150 |
| VASP | r2scan+rvv10 (spin) | 500 | Fe8O12 | 10.246 | 20 | −224.32247 |  | 0.3780 |
| VASP | r2scan+rvv10 (spin) | 600 | Fe4O6 | 9.866 | 6 | −113.00784 | 0.116 | 0.0030 |
